# A search for the easiest sulfiding for S1: Zn3Ag2As2O9

Its self-consistent runs, the preliminary ones and those for corrections included. Energies and band edges depend on the cutoff and k-points, and different programs and functionals share no zero
| Program | Functional | Cutoff (eV) | Cell | Å³/atom | k-points | Energy (eV) | Pressure (GPa) | Largest force (eV/Å) |
| --- | --- | --- | --- | --- | --- | --- | --- | --- |
| VASP | r2scan+rvv10 (spin) | 500 | Ag6As2O8 | 14.515 | 4 | −199.39619 |  | 0.0797 |
| VASP | r2scan+rvv10 | 600 | Ag6As2O8 | 14.196 | 4 | −199.52522 | 0.134 | 0.0047 |
| VASP | r2scan+rvv10 | 600 | Ag6As2O8 | 14.210 | 6 | −199.52574 | 0.003 | 0.0017 |
| VASP | r2scan+rvv10 (spin) | 500 | Ag6As2O8 | 14.210 | 8 | −199.41858 |  | 0.0093 |
| VASP | r2scan+rvv10 | 500 | Ag6As2O8 | 14.210 | 8 | −199.41859 |  | 0.0124 |
| VASP | r2scan+rvv10 (spin) | 500 | Ag6As2O8 | 14.210 | 12 | −199.41859 |  | 0.0127 |
| VASP | r2scan+rvv10 (spin) | 500 | Ag12As4O16 | 14.210 | 6 | −398.84770 |  | 0.0114 |
| VASP | r2scan+rvv10 | 600 | Ag6As2O8 | 14.210 | 19 | −199.52920 | −0.017 | 0.0197 |
| VASP | r2scan+rvv10 (spin) | 500 | Zn14As4O24 | 10.657 | 6 | −382.31754 |  | 0.1381 |
| VASP | r2scan+rvv10 | 600 | Zn14As4O24 | 10.598 | 4 | −382.26861 | 0.035 | 0.0148 |
| VASP | r2scan+rvv10 | 600 | Zn14As4O24 | 10.598 | 15 | −382.29069 | −0.012 | 0.0135 |
| VASP | r2scan+rvv10 (spin) | 500 | Zn12As8O32 | 12.396 | 6 | −481.56793 |  | 0.1801 |
| VASP | r2scan+rvv10 | 600 | Zn12As8O32 | 12.153 | 4 | −481.65934 | 0.013 | 0.0164 |
| VASP | r2scan+rvv10 | 600 | Zn12As8O32 | 12.153 | 14 | −481.66841 | 0.003 | 0.0172 |
| VASP | r2scan+rvv10 | 600 | S1H2 | 650.000 | 1 | −14.82476 | −0.001 | 0.0001 |
| VASP | r2scan+rvv10 | 600 | O1H2 | 650.000 | 1 | −15.06425 | −0.002 | 0.0013 |
| VASP | r2scan+rvv10 | 600 | O1H2 | 650.000 | 1 | −15.06426 | −0.002 | 0.0012 |
| VASP | r2scan+rvv10 (spin) | 500 | Zn1S1 | 19.557 | 10 | −18.26099 |  | 0.0000 |
| VASP | r2scan+rvv10 | 600 | Zn1S1 | 19.424 | 8 | −18.22791 | 0.002 | 0.0000 |
| VASP | r2scan+rvv10 | 600 | Zn1S1 | 19.424 | 29 | −18.27162 | −0.168 | 0.0000 |
| VASP | r2scan+rvv10 (spin) | 500 | Zn12As8O24 | 15.444 | 5 | −421.74511 |  | 0.1627 |
| VASP | r2scan+rvv10 | 600 | Zn12As8O24 | 14.920 | 4 | −421.80211 | −0.007 | 0.0216 |
| VASP | r2scan+rvv10 | 600 | Zn12As8O24 | 14.920 | 14 | −421.80472 | −0.003 | 0.0206 |
| VASP | r2scan+rvv10 (spin) | 500 | Zn4As8O16 | 14.827 | 6 | −280.54532 |  | 0.1493 |
| VASP | r2scan+rvv10 | 600 | Zn4As8O16 | 14.099 | 6 | −280.66211 | 0.002 | 0.0153 |
| VASP | r2scan+rvv10 | 600 | Zn4As8O16 | 14.099 | 20 | −280.66265 | −0.012 | 0.0155 |
| VASP | r2scan+rvv10 (spin) | 500 | Zn4S4O16 | 11.423 | 10 | −195.93535 |  | 0.1680 |
| VASP | r2scan+rvv10 | 600 | Zn4S4O16 | 11.205 | 6 | −196.06166 | 0.008 | 0.0091 |
| VASP | r2scan+rvv10 | 600 | Zn4S4O16 | 11.205 | 24 | −196.06357 | 0.077 | 0.0117 |
| VASP | r2scan+rvv10 (spin) | 500 | Zn12As8O24 | 15.831 | 5 | −421.61293 |  | 0.1154 |
| VASP | r2scan+rvv10 | 600 | Zn12As8O24 | 15.364 | 4 | −421.72118 | −0.045 | 0.0086 |
| VASP | r2scan+rvv10 | 600 | Zn12As8O24 | 15.364 | 12 | −421.72400 | −0.048 | 0.0082 |
